# A search for the first reaction for F1-1: K2Ca2Ge3F18

Its self-consistent runs, the preliminary ones and those for corrections included. Energies and band edges depend on the cutoff and k-points, and different programs and functionals share no zero
| Program | Functional | Cutoff (eV) | Cell | Å³/atom | k-points | Energy (eV) | Pressure (GPa) | Largest force (eV/Å) |
| --- | --- | --- | --- | --- | --- | --- | --- | --- |
| VASP | r2scan+rvv10 (spin) | 500 | Ca1F6Ge1 | 13.878 | 10 | −68.59895 |  | 0.1273 |
| VASP | r2scan+rvv10 | 600 | Ca1F6Ge1 | 13.299 | 6 | −68.59001 | 0.044 | 0.0072 |
| VASP | r2scan+rvv10 | 600 | Ca1F6Ge1 | 13.299 | 40 | −68.59061 | 0.061 | 0.0076 |
| VASP | r2scan+rvv10 (spin) | 500 | K2Ge1F6 | 13.944 | 12 | −73.98475 |  | 0.0758 |
| VASP | r2scan+rvv10 | 600 | K2Ge1F6 | 13.527 | 10 | −73.98352 | 0.031 | 0.0062 |
| VASP | r2scan+rvv10 | 600 | K2Ge1F6 | 13.527 | 27 | −73.98304 | 0.063 | 0.0064 |
| VASP | r2scan+rvv10 (spin) | 500 | Si10O16 | 19.037 | 7 | −242.55733 |  | 0.3786 |
| VASP | r2scan+rvv10 | 600 | Si10O16 | 17.397 | 6 | −242.93839 | −0.157 | 0.4962 |
| VASP | r2scan+rvv10 | 600 | Si10O16 | 17.156 | 7 | −242.96312 | −0.008 | 0.0227 |
| VASP | r2scan+rvv10 | 600 | Si10O16 | 17.156 | 26 | −242.96328 | −0.012 | 0.0228 |
| VASP | r2scan+rvv10 (spin) | 500 | Si12O26 | 24.976 | 4 | −353.94019 |  | 2.5350 |
| VASP | r2scan+rvv10 (spin) | 600 | Si12O26 | 21.060 | 4 | −354.52102 | 0.003 | 0.0191 |
| VASP | r2scan+rvv10 (spin) | 600 | Si12O26 | 21.020 | 4 | −354.52006 | 0.008 | 0.0049 |
| VASP | r2scan+rvv10 | 500 | Si12O26 | 21.020 | 4 | −350.93891 |  | 1.7330 |
| VASP | r2scan+rvv10 (spin) | 500 | Si12O26 | 21.020 | 4 | −354.55564 |  | 0.0166 |
| VASP | r2scan+rvv10 (spin) | 500 | Si12O26 | 21.020 | 4 | −354.55101 |  | 0.0193 |
| VASP | r2scan+rvv10 (spin) | 500 | Si12O26 | 21.020 | 4 | −354.55156 |  | 0.0168 |
| VASP | r2scan+rvv10 (spin) | 500 | Si12O26 | 21.020 | 4 | −354.55304 |  | 0.0166 |
| VASP | r2scan+rvv10 (spin) | 600 | Si12O26 | 21.020 | 13 | −354.52013 | −0.002 | 0.0046 |
| VASP | r2scan+rvv10 (spin) | 500 | Si12O26 | 24.976 | 7 | −353.94163 |  | 2.5230 |
| VASP | r2scan+rvv10 (spin) | 500 | Si12O26 | 24.976 | 7 | −353.94149 |  | 2.5224 |
| VASP | r2scan+rvv10 (spin) | 500 | Si12O26 | 24.976 | 7 | −353.94225 |  | 2.5099 |
| VASP | r2scan+rvv10 (spin) | 500 | Si12O26 | 24.976 | 7 | −353.94170 |  | 2.5090 |
| VASP | r2scan+rvv10 (spin) | 600 | Si12O26 | 21.123 | 4 | −354.51611 | −0.051 | 0.0292 |
| VASP | r2scan+rvv10 (spin) | 600 | Si12O26 | 21.030 | 4 | −354.51544 | 0.016 | 0.0121 |
| VASP | r2scan+rvv10 (spin) | 500 | Si3O6 | 12.652 | 13 | −88.07432 |  | 0.0494 |
| VASP | r2scan+rvv10 | 600 | Si3O6 | 12.206 | 7 | −88.09408 | −0.076 | 0.0245 |
| VASP | r2scan+rvv10 | 600 | Si3O6 | 12.206 | 27 | −88.09413 | −0.072 | 0.0242 |
| VASP | r2scan+rvv10 (spin) | 500 | Si3O6 | 12.651 | 13 | −88.07486 |  | 0.0478 |
| VASP | r2scan+rvv10 | 600 | Si3O6 | 12.202 | 7 | −88.09402 | −0.085 | 0.0251 |
| VASP | r2scan+rvv10 | 600 | Si3O6 | 12.202 | 27 | −88.09409 | −0.088 | 0.0247 |
| VASP | r2scan+rvv10 (spin) | 500 | Si6O12 | 12.727 | 9 | −176.09849 |  | 0.1143 |
| VASP | r2scan+rvv10 | 600 | Si6O12 | 12.127 | 9 | −176.16786 | 0.059 | 0.0090 |
| VASP | r2scan+rvv10 | 600 | Si6O12 | 12.127 | 35 | −176.16779 | 0.036 | 0.0101 |
| VASP | r2scan+rvv10 (spin) | 500 | Ge2O4 | 9.317 | 24 | −61.27382 |  | 0.2154 |
| VASP | r2scan+rvv10 | 600 | Ge2O4 | 9.285 | 16 | −61.29690 | −0.192 | 0.0018 |
| VASP | r2scan+rvv10 | 600 | Ge2O4 | 9.285 | 72 | −61.30058 | 0.059 | 0.0069 |
| VASP | r2scan+rvv10 (spin) | 500 | Ca1Si1F6 | 13.976 | 10 | −67.54463 |  | 0.0463 |
| VASP | r2scan+rvv10 | 600 | Ca1Si1F6 | 12.367 | 6 | −67.59183 | −0.238 | 0.0342 |
| VASP | r2scan+rvv10 | 600 | Ca1Si1F6 | 12.523 | 10 | −67.59263 | −0.041 | 0.0046 |
| VASP | r2scan+rvv10 | 600 | Ca1Si1F6 | 12.523 | 40 | −67.59282 | −0.094 | 0.0049 |
| VASP | r2scan+rvv10 (spin) | 500 | K4Si2F12 | 13.793 | 8 | −145.88964 |  | 0.0927 |
| VASP | r2scan+rvv10 | 600 | K4Si2F12 | 13.277 | 6 | −145.90133 | 0.106 | 0.0074 |
| VASP | r2scan+rvv10 | 600 | K4Si2F12 | 13.277 | 21 | −145.90154 | 0.073 | 0.0069 |
